# The study of a defect in HSE06 for S1: LiGaPdI4

Its self-consistent runs, the preliminary ones and those for corrections included. Energies and band edges depend on the cutoff and k-points, and different programs and functionals share no zero. A gap that is reported also takes in k-points off these meshes
| Program | Functional | Cutoff (eV) | Cell | Å³/atom | k-points | Energy (eV) | Band edges on its mesh (eV) | Pressure (GPa) | Largest force (eV/Å) |
| --- | --- | --- | --- | --- | --- | --- | --- | --- | --- |
| Our DFT code | r2scan+rvv10 | 500 | Li4Pd4Ga4I16 | 30.768 | 6 | −164347.24447 | 6.2511 7.0514 | −0.312 | 0.0392 |
| Our DFT code | r2scan+rvv10 | 500 | Li4Pd4Ga4I16 | 30.325 | 9 | −164347.26432 | 6.4394 7.2242 | −0.001 | 0.0010 |
| Our DFT code | r2scan+rvv10 | 500 | Li4Pd4Ga4I16 | 30.325 | 15 | −164347.26448 | 6.4394 7.2242 | −0.001 | 0.0010 |
| Our DFT code | r2scan+rvv10 | 500 | Li4Pd4Ga4I16 | 30.325 | 12 | −164347.26441 | 6.4394 7.2242 | −0.001 | 0.0011 |
| Our DFT code | r2scan (the frozen core as stored) | 500 | Li4Pd4Ga4I16 | 30.325 | 6 | −164392.61273 | 6.4523 7.2493 | 0.833 | 0.0186 |
| Our DFT code | r2scan (the frozen core as stored) | 500 | Li4Pd4Ga4I16 | 30.325 | 12 | −164392.61835 | 6.4521 7.2492 | 0.829 | 0.0189 |
| Our DFT code | r2scan (the frozen core as stored) | 500 | Li4Pd4Ga4I16 | 30.325 | 12 | −164392.61835 | 6.4521 7.2492 |  |  |
| Our DFT code | hse06 (the frozen core as stored) | 500 | Li4Pd4Ga4I16 | 30.325 | 3 | −164154.48478 | 6.1042 7.3109 |  |  |
| Our DFT code | hse06 (U for its start only, the frozen core as stored) | 500 | Li4Pd4Ga4I16 | 30.325 | 3 | −164154.48478 | 6.1042 7.3109 |  |  |
| Our DFT code | r2scan (the frozen core as stored) | 500 | Li4Pd4Ga4I16 | 30.325 | 10 | −164392.61778 | 6.4521 7.2492 | 0.830 | 0.0192 |
| VASP | r2scan | 330 | Li4Pd4Ga4I16 | 30.325 | 10 | −559.48869 |  | 0.779 | 0.0413 |
| VASP | r2scan+rvv10 | 330 | Li4Pd4Ga4I16 | 30.325 | 10 | −552.97956 |  | 0.081 | 0.0193 |
| Our DFT code | r2scan | 500 | Li4Pd4Ga4I16 | 30.325 | 6 | −164392.61770 | 6.4532 7.2509 | 0.838 | 0.0202 |
| Our DFT code | r2scan | 500 | Li4Pd4Ga4I16 | 30.325 | 12 | −164392.62333 | 6.4531 7.2509 | 0.834 | 0.0205 |
| Our DFT code | r2scan | 500 | Li4Pd4Ga4I16 | 30.325 | 9 | −164392.62323 | 6.4531 7.2509 |  |  |
| Our DFT code | r2scan | 500 | Li4Pd4Ga4I16 | 30.325 | 12 | −164392.62333 | 6.4530 7.2509 |  |  |

Its other runs
| Program | Run | Functional | Cutoff or basis | Atoms | k-mesh | Charge | Energy (eV) | Levels round the gap (eV) |
| --- | --- | --- | --- | --- | --- | --- | --- | --- |
| VASP | supercell | pbesol | 300 eV | 56 | one point |  | −181.40718 | 3.127 3.241 4.220 4.400 |
| VASP | supercell | pbesol | 300 eV | 55 | one point | +1 | −179.87151 | 2.965 3.036 3.154 4.195 |
| VASP | supercell | pbesol | 300 eV | 55 | one point | +1 | −179.87013 | 2.960 3.039 3.157 4.199 |
| VASP | supercell | pbesol | 300 eV | 55 | one point | +1 | −179.87037 | 2.963 3.039 3.156 4.200 |
| VASP | supercell | pbesol | 300 eV | 55 | one point | +3 | −185.90349 | 2.902 2.925 3.003 3.141 |
| VASP | supercell | pbesol | 300 eV | 55 | one point | +3 | −185.90121 | 2.902 2.925 3.008 3.145 |
| VASP | supercell | pbesol | 300 eV | 55 | one point | +3 | −185.90343 | 2.900 2.922 3.001 3.137 |
| VASP | supercell | pbesol | 300 eV | 55 | one point | -1 | −173.53849 | 3.074 3.180 4.159 4.336 |
| VASP | supercell | pbesol | 300 eV | 55 | one point | -1 | −173.53972 | 3.073 3.176 4.160 4.336 |
| VASP | supercell | pbesol | 300 eV | 55 | one point | -1 | −173.54115 | 3.075 3.176 4.160 4.337 |
| VASP | supercell | pbesol | 300 eV | 55 | one point |  | −176.72363 | 3.036 3.138 4.170 4.321; 3.002 3.073 3.186 4.190 |
| VASP | supercell | pbesol | 300 eV | 55 | one point |  | −176.72357 | 3.036 3.141 4.170 4.324; 3.005 3.073 3.189 4.191 |
| VASP | supercell | r2scan+rvv10 | 330 eV | 56 | one point |  | −1105.97591 | 3.209 3.334 4.430 4.700 |
| VASP | supercell | r2scan+rvv10 | 330 eV | 55 | one point | -1 | −1097.38678 | 3.163 3.266 4.368 4.630 |
| VASP | supercell | hse06 | 330 eV | 55 | one point | -1 | −189.04469 | 2.777 2.896 4.481 4.789 |
| VASP | supercell | hse06 | 330 eV | 56 | one point |  | −197.16806 | 2.813 2.966 4.544 4.860 |
